# Piezoelectricity, polarisation and second harmonics: Si3Ge3C10Se2S2N20F20, polymorph S2

The nominal charges in Si3Ge3C10Se2S2N20F20 are Si +4, Ge +4, C +4, Se +4, S +4, N -3 and F -1.

## Strained cells

The point group 1 has no inversion centre, so a strain can polarise the crystal. The relaxed cell was strained in each of the six ways, in both senses, with the atoms held at their fractional places. Each cell gave its polarisation as a Berry phase, its stress and its forces, in r²SCAN+rVV10 in our DFT code, on a mesh of 6×5×2 k-points. Shears are engineering strains, and a positive stress is a tension. The phases are along the cell's three vectors, in cycles, and only their changes mean anything. For each cell our DFT code printed the axis, the mesh, and the electronic, ionic and total phases, and returned the stress in GPa, as xx, yy, zz, yz, xz and xy, and the forces in eV/Å:

```
strain xx +1%
b1 6×5×2 -0.89949966 179.72693388 178.82743422
b2 6×5×2 -0.98046789 199.00509236 198.02462447
b3 6×5×2 -0.77361949 181.77428463 181.00066514
stress 2.1503 0.5865 0.6316 -0.0486 -0.3117 0.1990
C1 -0.13178 0.02656 0.00659
C2 0.30699 0.04172 -0.03036
C3 0.57624 -0.07556 0.06587
C4 -0.19568 -0.03383 0.00230
C5 0.13820 0.11120 -0.05014
C6 -0.18327 -0.12591 0.07133
C7 0.13207 -0.01809 -0.02182
C8 -0.03412 -0.08490 0.01136
C9 -0.58391 0.00485 0.06570
C10 0.00149 -0.00826 -0.00246
N1 1.26305 0.32662 -0.38718
N2 0.04279 0.02410 0.06840
N3 -0.21225 -0.21604 0.28847
N4 0.34095 -0.41919 -0.19095
N5 -0.91636 -0.17612 0.58189
N6 0.48162 0.05346 -0.52870
N7 -1.26291 -0.32814 0.37543
N8 -0.48000 -0.05483 0.53149
N9 -0.00459 0.00466 0.00147
N10 -0.16690 -0.29353 -0.12703
N11 0.92135 0.17265 -0.58458
N12 0.16827 0.29165 0.12126
N13 0.00035 0.00692 -0.00243
N14 -0.34347 0.41433 0.19102
N15 0.00285 0.00326 -0.00231
N16 -0.60097 -0.52865 -0.22988
N17 0.21407 0.21987 -0.28470
N18 0.59995 0.52961 0.22931
N19 0.00156 -0.00048 0.00157
N20 -0.18492 0.04016 -0.13907
F1 -0.29471 -0.02126 0.19944
F2 -0.09627 0.04988 0.09862
F3 -0.09621 0.09714 -0.06027
F4 0.13229 0.12882 -0.07375
F5 0.15031 -0.13441 0.05040
F6 0.03570 -0.05148 -0.02404
F7 0.03720 -0.03835 -0.09412
F8 -0.25173 -0.08553 -0.16714
F9 0.00318 0.00525 0.03648
F10 -0.11061 -0.10752 0.02099
F11 0.18300 0.11165 0.11454
F12 0.01316 0.00379 -0.01577
F13 0.33146 0.15321 0.13890
F14 -0.25728 0.13252 -0.04106
F15 -0.19438 -0.17212 0.04062
F16 -0.13621 0.12724 -0.06471
F17 -0.04365 0.02994 -0.05874
F18 0.20078 0.13526 -0.15112
F19 0.31610 -0.09999 -0.16558
F20 0.16089 -0.15101 0.05180
Si1 -0.03043 -0.11880 -0.25230
Si2 0.03947 0.05942 0.10092
Si3 -0.05704 0.16063 0.13292
S1 -0.09756 0.03131 0.14489
S2 0.00648 -0.04137 0.07154
Ge1 0.18405 -0.06402 0.08186
Ge2 -0.01802 -0.14165 0.00580
Ge3 -0.01771 0.10797 -0.10867
Se1 -0.16862 -0.04052 0.07861
Se2 0.18564 0.02590 -0.12287

strain xx -1%
b1 6×5×2 -0.90859348 179.72693388 178.81834040
b2 6×5×2 -0.98395118 199.00509236 198.02114118
b3 6×5×2 -0.77495573 181.77428463 180.99932890
stress -2.2672 -0.6250 -0.6783 0.0538 0.3311 -0.2103
C1 0.15856 -0.03372 0.00351
C2 -0.34993 -0.04493 0.02671
C3 -0.61347 0.08280 -0.07188
C4 0.23394 0.04069 -0.00447
C5 -0.14190 -0.12262 0.05030
C6 0.18937 0.13680 -0.07404
C7 -0.15763 0.01381 0.03402
C8 0.03823 0.09490 -0.01177
C9 0.62256 -0.00565 -0.07232
C10 -0.00070 0.00901 0.00740
N1 -1.34579 -0.35499 0.42058
N2 -0.04505 -0.02596 -0.07024
N3 0.21175 0.22037 -0.29410
N4 -0.34373 0.43134 0.19673
N5 0.95514 0.18710 -0.61908
N6 -0.49060 -0.05582 0.54935
N7 1.34452 0.35661 -0.40806
N8 0.48891 0.05738 -0.55265
N9 0.00510 -0.00240 -0.00199
N10 0.16536 0.29736 0.12864
N11 -0.96043 -0.18320 0.62246
N12 -0.16683 -0.29545 -0.12232
N13 -0.00066 -0.00604 0.00217
N14 0.34623 -0.42589 -0.19605
N15 -0.00338 -0.00566 0.00166
N16 0.61686 0.55383 0.24073
N17 -0.21373 -0.22478 0.29034
N18 -0.61564 -0.55489 -0.24019
N19 -0.00157 -0.00118 -0.00182
N20 0.19014 -0.04177 0.14275
F1 0.30711 0.02403 -0.21171
F2 0.09680 -0.05024 -0.09836
F3 0.09642 -0.09814 0.06039
F4 -0.13266 -0.13212 0.07463
F5 -0.15674 0.14314 -0.05356
F6 -0.03533 0.05067 0.02352
F7 -0.03565 0.03941 0.09856
F8 0.25987 0.09097 0.17663
F9 -0.00290 -0.00645 -0.03978
F10 0.11370 0.11366 -0.02287
F11 -0.19078 -0.11980 -0.12318
F12 -0.01472 -0.00372 0.01762
F13 -0.34596 -0.16332 -0.14755
F14 0.27263 -0.14446 0.04470
F15 0.19819 0.17791 -0.04285
F16 0.14107 -0.13534 0.06905
F17 0.04272 -0.02866 0.05710
F18 -0.20659 -0.14312 0.15894
F19 -0.33073 0.10648 0.17747
F20 -0.16235 0.15527 -0.05340
Si1 0.03352 0.12617 0.27397
Si2 -0.04466 -0.06505 -0.10964
Si3 0.06744 -0.17092 -0.14236
S1 0.09794 -0.03392 -0.15165
S2 -0.00868 0.04824 -0.08297
Ge1 -0.19477 0.07303 -0.08638
Ge2 0.01983 0.15251 -0.00461
Ge3 0.01344 -0.11623 0.11772
Se1 0.17937 0.03916 -0.08663
Se2 -0.19315 -0.02628 0.13088

strain yy +1%
b1 6×5×2 -0.90488116 179.72693388 178.82205272
b2 6×5×2 -0.98441159 199.00509236 198.02068077
b3 6×5×2 -0.77541218 181.77428463 180.99887245
stress 0.5850 1.8079 0.4501 -0.0087 0.0033 0.1137
C1 0.00934 -0.03205 0.04674
C2 -0.05751 -0.03689 -0.04392
C3 -0.02663 -0.00408 0.01121
C4 0.02697 0.02852 -0.04688
C5 0.08247 -0.07310 -0.08993
C6 -0.11492 -0.06973 0.05787
C7 -0.02033 -0.02792 0.06045
C8 0.00716 0.10646 0.04145
C9 0.03203 -0.01093 0.01173
C10 0.00420 0.00727 -0.01808
N1 0.08458 0.02370 -0.02655
N2 0.02398 0.03360 0.07755
N3 -0.22515 -0.23021 0.30054
N4 0.51302 -0.62838 -0.28075
N5 -0.03782 -0.00190 0.02226
N6 0.00063 0.00236 -0.00490
N7 -0.08749 -0.01674 0.02511
N8 -0.00543 0.00794 0.00436
N9 -0.04890 1.55385 -0.08486
N10 -0.49226 -0.85000 -0.36258
N11 0.03201 0.00168 -0.02034
N12 0.49602 0.85363 0.36186
N13 0.03774 -1.38755 0.40944
N14 -0.50598 0.62570 0.28272
N15 0.05447 -1.56677 0.07989
N16 -0.46863 -0.41021 -0.17301
N17 0.22055 0.22662 -0.30300
N18 0.46708 0.41012 0.17858
N19 -0.03730 1.38366 -0.41043
N20 -0.01575 0.01703 -0.05053
F1 -0.01619 -0.00441 0.01444
F2 -0.04469 0.06262 0.07183
F3 -0.12617 0.27329 -0.14215
F4 0.15272 0.26354 -0.12660
F5 0.13607 -0.18049 0.05691
F6 0.11801 -0.48177 -0.12400
F7 0.03676 -0.04352 -0.05492
F8 -0.05644 -0.03824 -0.04136
F9 0.00511 -0.01912 0.02734
F10 -0.11899 -0.25796 -0.00177
F11 0.08266 0.08922 0.06380
F12 -0.00541 -0.02711 -0.04072
F13 0.10009 0.09686 0.05920
F14 -0.12330 0.14293 -0.03719
F15 -0.19512 -0.28960 0.05341
F16 -0.13779 0.20468 -0.08793
F17 -0.04930 0.12221 -0.12319
F18 0.13080 0.22713 -0.01927
F19 0.06423 -0.03777 -0.03429
F20 0.18395 -0.31653 0.08722
Si1 -0.15500 0.25913 0.17529
Si2 -0.23199 0.02716 0.00857
Si3 0.22499 0.01695 0.05698
S1 -0.03722 0.17662 0.10691
S2 -0.00634 -0.06391 0.11005
Ge1 0.21075 0.14427 0.04825
Ge2 0.07985 -0.12257 -0.01382
Ge3 -0.17670 -0.02715 -0.06187
Se1 -0.05821 -0.29937 -0.09241
Se2 0.06471 0.16717 0.00535

strain yy -1%
b1 6×5×2 -0.90283660 179.72693388 178.82409728
b2 6×5×2 -0.97996148 199.00509236 198.02513088
b3 6×5×2 -0.77314365 181.77428463 181.00114098
stress -0.6267 -1.9170 -0.4793 0.0079 -0.0057 -0.1204
C1 -0.01043 0.03248 -0.04730
C2 0.06183 0.04125 0.04071
C3 0.02723 0.00387 -0.01097
C4 -0.02900 -0.02792 0.04745
C5 -0.08411 0.09300 0.10050
C6 0.11538 0.05531 -0.06480
C7 0.02256 0.02811 -0.06195
C8 -0.00651 -0.12483 -0.05139
C9 -0.03255 0.01109 -0.01232
C10 -0.00299 -0.00701 0.02210
N1 -0.08469 -0.02333 0.02643
N2 -0.02620 -0.03407 -0.08012
N3 0.23009 0.23038 -0.30695
N4 -0.53834 0.64575 0.29458
N5 0.03488 0.00061 -0.02042
N6 -0.00036 -0.00312 0.00507
N7 0.08681 0.01536 -0.02504
N8 0.00584 -0.00848 -0.00450
N9 0.05406 -1.67602 0.09353
N10 0.52300 0.88488 0.38498
N11 -0.02847 -0.00019 0.01886
N12 -0.52716 -0.88897 -0.38431
N13 -0.04142 1.48830 -0.44811
N14 0.53051 -0.64273 -0.29609
N15 -0.06018 1.69106 -0.08900
N16 0.48502 0.41546 0.17851
N17 -0.22494 -0.22672 0.30965
N18 -0.48325 -0.41556 -0.18472
N19 0.04080 -1.48421 0.44874
N20 0.01604 -0.01692 0.04903
F1 0.01533 0.00647 -0.01358
F2 0.04437 -0.06177 -0.07055
F3 0.13284 -0.28299 0.15062
F4 -0.16033 -0.27220 0.13379
F5 -0.14594 0.18964 -0.06153
F6 -0.12956 0.51752 0.13585
F7 -0.03892 0.04433 0.05785
F8 0.05643 0.03781 0.04070
F9 -0.00545 0.01905 -0.03129
F10 0.13191 0.27911 0.00088
F11 -0.08704 -0.09195 -0.06680
F12 0.00524 0.02791 0.04354
F13 -0.10072 -0.09715 -0.06031
F14 0.13045 -0.15006 0.03956
F15 0.20678 0.30043 -0.05738
F16 0.14755 -0.21408 0.09458
F17 0.05017 -0.12355 0.12472
F18 -0.13796 -0.23723 0.01941
F19 -0.06372 0.03589 0.03376
F20 -0.19526 0.33023 -0.09338
Si1 0.16708 -0.29413 -0.18902
Si2 0.25150 -0.03176 -0.00974
Si3 -0.24233 -0.01628 -0.06016
S1 0.03542 -0.18392 -0.11039
S2 0.00582 0.06277 -0.10993
Ge1 -0.22608 -0.15422 -0.04765
Ge2 -0.08746 0.12893 0.01210
Ge3 0.19298 0.03839 0.06796
Se1 0.06568 0.32220 0.10152
Se2 -0.07223 -0.18627 -0.00722

strain zz +1%
b1 6×5×2 -0.90768605 179.72693388 178.81924783
b2 6×5×2 -0.98188993 199.00509236 198.02320243
b3 6×5×2 -0.77446553 181.77428463 180.99981910
stress 0.6343 0.4505 1.7177 -0.1101 -0.2191 0.0101
C1 0.05760 -0.09257 0.14867
C2 -0.09158 0.12179 -0.22880
C3 -0.10552 -0.00987 0.02012
C4 0.12264 0.06609 0.00154
C5 0.01415 -0.03747 -0.04422
C6 -0.00946 0.02172 -0.02509
C7 -0.02714 -0.09407 0.19470
C8 0.03738 -0.04606 -0.06308
C9 0.10935 -0.01518 0.02338
C10 0.00653 0.01355 0.11845
N1 0.12012 0.03121 -0.03046
N2 0.12917 0.17995 -0.78467
N3 -0.38166 -0.39111 0.51105
N4 0.10224 -0.12911 -0.05408
N5 -0.37993 -0.07387 0.24068
N6 0.58732 0.06354 -0.64584
N7 -0.11822 -0.03447 0.03644
N8 -0.58171 -0.06812 0.64213
N9 -0.00201 0.00168 0.00019
N10 -0.08970 -0.15772 -0.06574
N11 0.37898 0.07343 -0.24008
N12 0.08948 0.15804 0.06829
N13 0.00006 -0.12501 0.03870
N14 -0.10711 0.13195 0.05212
N15 -0.00188 -0.00243 -0.00080
N16 -0.08832 -0.07956 -0.03571
N17 0.38263 0.38957 -0.51484
N18 0.08902 0.07479 0.03241
N19 -0.00121 0.12324 -0.03591
N20 -0.17060 0.04762 0.67679
F1 -0.18375 -0.01187 0.21492
F2 -0.15113 0.13130 0.34644
F3 -0.08356 0.10703 -0.12777
F4 0.06824 0.08181 -0.08787
F5 0.04088 -0.03197 0.04065
F6 0.01907 -0.05488 -0.02990
F7 0.14019 -0.10564 -0.29447
F8 -0.15851 -0.07519 -0.19696
F9 0.08609 -0.01648 0.41976
F10 -0.03631 -0.02447 -0.00524
F11 0.09637 0.06739 0.09951
F12 -0.04022 -0.09977 -0.39892
F13 0.09272 0.05032 0.08433
F14 -0.01224 0.01558 0.00384
F15 -0.02184 -0.02576 0.02623
F16 -0.05259 0.05459 -0.04531
F17 -0.09824 0.17010 -0.32289
F18 0.10162 0.03223 -0.08935
F19 0.12649 -0.06458 -0.13782
F20 0.03511 -0.04205 0.02688
Si1 0.17983 -0.15257 0.06006
Si2 0.20331 -0.09335 -0.09775
Si3 -0.11094 -0.11755 -0.13145
S1 -0.17928 0.13400 0.22677
S2 0.01245 -0.18729 0.32342
Ge1 -0.13429 0.02778 -0.30858
Ge2 -0.13501 0.05881 0.13642
Ge3 0.06654 0.10911 0.29831
Se1 -0.02892 -0.03199 0.01089
Se2 0.08730 -0.04624 -0.08038

strain zz -1%
b1 6×5×2 -0.90037759 179.72693388 178.82655629
b2 6×5×2 -0.98260070 199.00509236 198.02249166
b3 6×5×2 -0.77406965 181.77428463 181.00021498
stress -0.6754 -0.4788 -1.8185 0.1165 0.2282 -0.0082
C1 -0.06825 0.10158 -0.15922
C2 0.10280 -0.13184 0.24110
C3 0.10455 0.00939 -0.01861
C4 -0.14035 -0.07067 0.00063
C5 -0.01152 0.03752 0.04220
C6 0.00532 -0.02083 0.03067
C7 0.03837 0.10470 -0.21004
C8 -0.04381 0.05428 0.07230
C9 -0.10844 0.01475 -0.02268
C10 -0.00914 -0.00945 -0.11967
N1 -0.12036 -0.03091 0.02874
N2 -0.14582 -0.20225 0.84767
N3 0.39807 0.40784 -0.52174
N4 -0.10270 0.12921 0.05261
N5 0.38499 0.07446 -0.23869
N6 -0.61716 -0.06669 0.66470
N7 0.11737 0.03453 -0.03591
N8 0.61140 0.07179 -0.66070
N9 0.00207 0.00066 -0.00091
N10 0.08991 0.15778 0.06372
N11 -0.38363 -0.07374 0.23868
N12 -0.08942 -0.15825 -0.06679
N13 -0.00025 0.12631 -0.03872
N14 0.10727 -0.13196 -0.05025
N15 0.00179 0.00028 0.00041
N16 0.08837 0.07944 0.03531
N17 -0.39895 -0.40637 0.52608
N18 -0.08927 -0.07436 -0.03167
N19 0.00119 -0.12467 0.03472
N20 0.19069 -0.05081 -0.74620
F1 0.19178 0.01359 -0.22041
F2 0.16197 -0.14149 -0.36290
F3 0.08608 -0.10846 0.12861
F4 -0.06864 -0.08207 0.08766
F5 -0.04409 0.03431 -0.04289
F6 -0.01856 0.05417 0.02923
F7 -0.15343 0.11537 0.31398
F8 0.16465 0.07927 0.20159
F9 -0.09682 0.01745 -0.46238
F10 0.03886 0.02740 0.00469
F11 -0.10137 -0.07154 -0.10273
F12 0.04399 0.11166 0.43655
F13 -0.09257 -0.04986 -0.08373
F14 0.01444 -0.01762 -0.00431
F15 0.02051 0.02363 -0.02773
F16 0.05493 -0.05783 0.04631
F17 0.10369 -0.18219 0.33769
F18 -0.10451 -0.03407 0.08954
F19 -0.12919 0.06657 0.13954
F20 -0.03379 0.04097 -0.02612
Si1 -0.19438 0.16307 -0.07011
Si2 -0.22024 0.10086 0.11035
Si3 0.12278 0.13058 0.15241
S1 0.18976 -0.14068 -0.23562
S2 -0.01391 0.19602 -0.33151
Ge1 0.14692 -0.03117 0.34776
Ge2 0.14713 -0.06531 -0.15173
Ge3 -0.06994 -0.12285 -0.33268
Se1 0.03073 0.03112 -0.01152
Se2 -0.09192 0.04737 0.08294

strain yz +2%
b1 6×5×2 -0.90102455 179.72693388 178.82590933
b2 6×5×2 -0.98557731 199.00509236 198.01951505
b3 6×5×2 -0.77326011 181.77428463 181.00102452
stress -0.1218 -0.0354 -0.2437 1.0727 0.0618 -0.0448
C1 -0.07661 0.12168 -0.18138
C2 0.13803 -0.06019 0.22526
C3 0.10822 0.02138 -0.01853
C4 -0.13717 -0.10410 0.13169
C5 -0.10863 -0.24190 -0.03179
C6 0.15813 0.16152 -0.04798
C7 0.06346 0.11004 -0.22240
C8 0.16907 0.16830 -0.08925
C9 -0.11914 0.02251 -0.03253
C10 0.01396 0.01332 -0.05721
N1 -0.20102 -0.05606 0.05723
N2 0.06736 0.12812 0.48034
N3 0.61141 0.61684 -0.81784
N4 0.46343 -0.56560 -0.25943
N5 0.22459 0.03600 -0.14190
N6 -0.12682 -0.00630 0.12602
N7 0.20940 0.05019 -0.06414
N8 0.12261 0.00428 -0.13079
N9 0.00598 -0.16822 -0.00560
N10 -0.42474 -0.72890 -0.31422
N11 -0.22271 -0.03598 0.14187
N12 0.42273 0.72656 0.31503
N13 -0.01816 0.87182 -0.24528
N14 -0.46398 0.56821 0.26244
N15 -0.00588 0.15802 0.00358
N16 -0.40727 -0.35135 -0.15842
N17 -0.61531 -0.62204 0.81369
N18 0.40802 0.36240 0.14767
N19 0.02362 -0.87329 0.23626
N20 0.12694 -0.10189 0.13801
F1 0.02437 0.05882 -0.03134
F2 -0.12357 0.17823 0.28436
F3 0.17209 -0.32912 0.25174
F4 -0.18458 -0.28669 0.20283
F5 -0.11466 0.12201 -0.07738
F6 0.06453 -0.26281 -0.15838
F7 0.10148 -0.12805 -0.20940
F8 -0.14644 -0.11364 -0.16561
F9 0.01587 0.07930 -0.03934
F10 0.00250 0.00647 -0.06684
F11 0.15444 0.14044 0.15055
F12 -0.00619 -0.11012 -0.21341
F13 0.16250 0.14252 0.11577
F14 0.08270 -0.06379 0.03914
F15 0.06483 0.11315 -0.08327
F16 0.13363 -0.19450 0.13365
F17 0.13050 -0.27974 0.38363
F18 -0.15795 -0.10687 0.10020
F19 0.13710 -0.09932 -0.13753
F20 -0.12095 0.19662 -0.12253
Si1 -0.37741 0.34857 -0.31157
Si2 0.57026 0.02248 -0.19129
Si3 -0.45689 0.15341 -0.29771
S1 -0.14265 0.24597 0.29121
S2 0.00518 0.22409 -0.39048
Ge1 -0.09401 0.10153 0.08313
Ge2 -0.49201 -0.02864 0.13038
Ge3 0.14308 -0.12248 0.21156
Se1 0.03283 -0.15907 -0.10192
Se2 0.00989 -0.07417 -0.04049

strain yz -2%
b1 6×5×2 -0.90688065 179.72693388 178.82005323
b2 6×5×2 -0.97891147 199.00509236 198.02618089
b3 6×5×2 -0.77530539 181.77428463 180.99897924
stress 0.0829 -0.0020 0.2096 -1.0713 -0.0588 0.0463
C1 0.06266 -0.11268 0.16452
C2 -0.11882 0.06334 -0.21146
C3 -0.10957 -0.02194 0.01844
C4 0.12123 0.09723 -0.11775
C5 0.10612 0.25718 0.03763
C6 -0.15964 -0.16917 0.05030
C7 -0.05020 -0.10334 0.20257
C8 -0.16755 -0.17698 0.08904
C9 0.12018 -0.02253 0.03198
C10 -0.01221 -0.01499 0.05930
N1 0.19967 0.05687 -0.05781
N2 -0.07484 -0.12856 -0.50559
N3 -0.57100 -0.59147 0.77687
N4 -0.48186 0.58297 0.25825
N5 -0.22701 -0.03998 0.14493
N6 0.13037 0.00934 -0.13230
N7 -0.20879 -0.05151 0.06566
N8 -0.12689 -0.00656 0.13682
N9 -0.00642 0.18609 0.00119
N10 0.44462 0.75717 0.31418
N11 0.22587 0.03883 -0.14483
N12 -0.44320 -0.75489 -0.31471
N13 0.01721 -0.84021 0.25147
N14 0.48212 -0.58526 -0.25946
N15 0.00653 -0.17500 -0.00062
N16 0.41769 0.35697 0.15383
N17 0.57563 0.59700 -0.77158
N18 -0.41791 -0.36751 -0.14438
N19 -0.02259 0.84241 -0.24299
N20 -0.12175 0.09820 -0.11987
F1 -0.02509 -0.06082 0.03194
F2 0.13288 -0.18240 -0.30009
F3 -0.15803 0.30683 -0.24077
F4 0.17282 0.27105 -0.19764
F5 0.10746 -0.11728 0.07532
F6 -0.06834 0.27687 0.15813
F7 -0.11019 0.13208 0.22547
F8 0.15232 0.11339 0.17180
F9 -0.01686 -0.07855 0.03620
F10 0.00035 -0.00580 0.06735
F11 -0.16635 -0.14801 -0.15971
F12 0.00822 0.11092 0.22739
F13 -0.16797 -0.14603 -0.11659
F14 -0.08008 0.06215 -0.04055
F15 -0.06342 -0.11103 0.08584
F16 -0.12384 0.18178 -0.12960
F17 -0.11986 0.26611 -0.35640
F18 0.15146 0.10175 -0.09792
F19 -0.14158 0.09887 0.14078
F20 0.11714 -0.18977 0.12407
Si1 0.37613 -0.34384 0.28432
Si2 -0.56934 -0.00985 0.19450
Si3 0.45357 -0.12807 0.29763
S1 0.15190 -0.25834 -0.30154
S2 -0.00439 -0.21995 0.37505
Ge1 0.09696 -0.10000 -0.08678
Ge2 0.49260 0.02977 -0.12917
Ge3 -0.13911 0.11803 -0.22188
Se1 -0.03250 0.17106 0.10550
Se2 -0.01652 0.07802 0.04376

strain xz +2%
b1 6×5×2 -0.90813717 179.72693388 178.81879671
b2 6×5×2 -0.98284740 199.00509236 198.02224496
b3 6×5×2 -0.77544958 181.77428463 180.99883505
stress -0.6847 -0.0114 -0.4786 0.0631 1.6054 -0.1645
C1 -0.02589 -0.19845 0.35629
C2 -0.19376 0.07113 -0.07405
C3 0.20419 0.06766 -0.12508
C4 -0.10553 -0.11136 0.32104
C5 -0.07436 -0.05498 0.04330
C6 0.08877 0.07205 -0.02932
C7 -0.04124 0.20589 -0.32965
C8 0.01562 0.18406 0.08779
C9 0.16949 -0.07301 0.10441
C10 -0.06977 0.02255 0.12358
N1 -0.80118 -0.20649 0.22818
N2 0.13297 0.07311 0.35854
N3 0.58893 0.61135 -0.80166
N4 -0.38993 0.48176 0.20309
N5 1.23673 0.23907 -0.78042
N6 -1.11731 -0.13777 1.24716
N7 0.78291 0.21576 -0.22452
N8 1.12393 0.13252 -1.23574
N9 0.00449 0.00756 -0.00765
N10 -0.25583 -0.43301 -0.18136
N11 -1.24371 -0.23690 0.77707
N12 0.24336 0.43273 0.17950
N13 -0.00382 -0.02131 0.00127
N14 0.38646 -0.48132 -0.20905
N15 -0.00362 -0.00988 -0.00263
N16 -0.46262 -0.40335 -0.17478
N17 -0.58497 -0.61461 0.80154
N18 0.46095 0.40428 0.17729
N19 0.00225 0.02682 -0.00282
N20 -0.28558 0.14067 -0.63168
F1 0.46982 0.02161 -0.42599
F2 0.23799 -0.13619 -0.35074
F3 -0.14372 0.16500 -0.17330
F4 -0.17179 -0.18425 0.16180
F5 0.10009 -0.10352 0.09288
F6 -0.05840 0.06935 0.05207
F7 -0.20067 0.11297 0.30831
F8 -0.35610 -0.14250 -0.34409
F9 0.08853 0.01360 0.18319
F10 0.04558 0.00283 -0.07961
F11 0.22005 0.13686 0.19964
F12 -0.05839 -0.00889 -0.08902
F13 0.30080 0.15728 0.20945
F14 -0.08277 0.06379 -0.04189
F15 0.08930 0.06906 -0.06849
F16 -0.14373 0.12574 -0.09765
F17 -0.15091 0.12560 -0.21536
F18 -0.30641 -0.11603 0.22604
F19 -0.38405 0.13709 0.30194
F20 0.11529 -0.11666 0.09325
Si1 -0.55069 -0.36526 0.39988
Si2 0.19648 0.57644 0.43684
Si3 0.29398 -0.46274 -0.32025
S1 0.35032 -0.12734 -0.37043
S2 0.49757 0.01805 0.02223
Ge1 0.18005 -0.09165 -0.28174
Ge2 -0.02217 -0.49994 -0.27422
Ge3 -0.23448 0.10909 0.13423
Se1 0.16510 -0.01421 -0.10909
Se2 -0.26855 0.05827 0.22051

strain xz -2%
b1 6×5×2 -0.89959829 179.72693388 178.82733559
b2 6×5×2 -0.98155388 199.00509236 198.02353848
b3 6×5×2 -0.77312514 181.77428463 181.00115949
stress 0.6009 -0.0290 0.4164 -0.0574 -1.5790 0.1606
C1 -0.00295 0.19869 -0.35903
C2 0.20037 -0.07703 0.07993
C3 -0.19056 -0.06618 0.12544
C4 0.08300 0.11158 -0.32892
C5 0.08436 0.04449 -0.05511
C6 -0.09309 -0.06170 0.04124
C7 0.07283 -0.20594 0.32898
C8 -0.02203 -0.15770 -0.06720
C9 -0.18258 0.07540 -0.10514
C10 0.07419 -0.02336 -0.11470
N1 0.77404 0.19795 -0.23402
N2 -0.13462 -0.08015 -0.38338
N3 -0.56666 -0.57233 0.76193
N4 0.38370 -0.46735 -0.20355
N5 -1.15438 -0.22025 0.74174
N6 1.03593 0.12550 -1.15274
N7 -0.75724 -0.20685 0.23191
N8 -1.04285 -0.11983 1.14147
N9 -0.00426 -0.00521 0.00699
N10 0.25769 0.44371 0.18064
N11 1.16040 0.21859 -0.73759
N12 -0.24520 -0.44331 -0.17854
N13 0.00459 0.02086 -0.00098
N14 -0.37929 0.46735 0.21086
N15 0.00428 0.00755 0.00258
N16 0.47228 0.41474 0.17009
N17 0.56245 0.57523 -0.76217
N18 -0.47079 -0.41573 -0.17218
N19 -0.00325 -0.02738 0.00248
N20 0.30101 -0.15307 0.66053
F1 -0.42966 -0.01893 0.39137
F2 -0.22655 0.12542 0.32693
F3 0.14658 -0.17286 0.17918
F4 0.16742 0.17556 -0.15591
F5 -0.10627 0.11038 -0.09630
F6 0.05858 -0.06814 -0.05182
F7 0.19338 -0.10327 -0.28339
F8 0.38909 0.15651 0.36852
F9 -0.08800 -0.01454 -0.19369
F10 -0.03945 0.00218 0.07756
F11 -0.24175 -0.15134 -0.21223
F12 0.05606 0.00874 0.09369
F13 -0.31879 -0.16800 -0.21921
F14 0.08599 -0.06758 0.04037
F15 -0.08841 -0.06897 0.07037
F16 0.15188 -0.13564 0.10140
F17 0.15341 -0.13184 0.22476
F18 0.28917 0.10483 -0.21412
F19 0.35341 -0.12553 -0.28611
F20 -0.11815 0.12022 -0.09286
Si1 0.52602 0.37890 -0.36747
Si2 -0.23109 -0.57459 -0.44469
Si3 -0.26611 0.46573 0.31134
S1 -0.32345 0.11494 0.33774
S2 -0.50214 0.00577 -0.05160
Ge1 -0.17084 0.08488 0.27543
Ge2 0.03667 0.50514 0.26638
Ge3 0.22377 -0.11389 -0.12428
Se1 -0.14796 0.01176 0.10078
Se2 0.24581 -0.05414 -0.20359

strain xy +2%
b1 6×5×2 -0.89867636 179.72693388 178.82825752
b2 6×5×2 -0.97974604 199.00509236 198.02534633
b3 6×5×2 -0.77343931 181.77428463 181.00084532
stress 0.3812 0.2005 -0.0027 -0.0447 -0.1631 1.4107
C1 0.06941 0.11909 -0.19726
C2 0.12555 -0.10914 0.07457
C3 -0.18950 -0.03170 0.06623
C4 0.00200 0.02279 -0.11444
C5 0.26699 0.21436 -0.07198
C6 -0.32510 -0.31031 0.10059
C7 -0.01500 -0.11912 0.19433
C8 -0.11956 -0.03938 0.13043
C9 -0.01547 0.03764 -0.07206
C10 0.01487 0.00931 -0.04369
N1 0.66143 0.17345 -0.20001
N2 0.06403 0.06240 0.10891
N3 -0.42950 -0.44790 0.58032
N4 -0.87424 1.08822 0.49629
N5 -0.36088 -0.07238 0.23055
N6 0.10914 0.00093 -0.12927
N7 -0.66544 -0.18113 0.20745
N8 -0.10919 -0.01261 0.12506
N9 0.00116 -0.09967 0.00450
N10 -0.57905 -0.97614 -0.41913
N11 0.35408 0.06226 -0.22762
N12 0.57531 0.98538 0.41808
N13 0.01319 0.07004 -0.01428
N14 0.86432 -1.07153 -0.49632
N15 0.01222 0.10602 -0.00680
N16 -1.04024 -0.91471 -0.39060
N17 0.43619 0.43652 -0.58500
N18 1.03856 0.91163 0.39121
N19 -0.00289 -0.06769 0.01960
N20 0.11078 -0.05732 0.20505
F1 -0.05187 -0.07073 0.02474
F2 0.11724 -0.10927 -0.13135
F3 0.23251 -0.28876 0.17822
F4 0.28901 0.32743 -0.17136
F5 -0.29830 0.31001 -0.12353
F6 -0.14085 0.26232 0.06717
F7 -0.07972 0.08862 0.10905
F8 -0.18462 -0.14569 -0.14346
F9 0.00856 -0.01080 0.02773
F10 -0.21877 -0.24758 0.00093
F11 0.23096 0.18254 0.13963
F12 0.00398 -0.00768 -0.00375
F13 0.33111 0.23564 0.15900
F14 0.26813 -0.26676 0.05640
F15 -0.36956 -0.41970 0.06626
F16 0.29058 -0.31047 0.13970
F17 0.07703 -0.11660 0.12450
F18 0.26997 0.30776 -0.10623
F19 -0.22845 0.16148 0.14373
F20 -0.35361 0.42726 -0.12464
Si1 -0.23714 -0.30716 -0.37177
Si2 0.13308 -0.49716 0.56853
Si3 0.31688 0.46586 -0.48067
S1 0.11882 -0.11506 -0.17040
S2 -0.29169 0.00198 -0.02041
Ge1 -0.08489 0.43929 -0.09739
Ge2 -0.25301 0.18317 -0.49774
Ge3 0.18243 -0.35619 0.16287
Se1 -0.12604 -0.17345 0.01531
Se2 0.05504 0.26037 0.07430

strain xy -2%
b1 6×5×2 -0.90931263 179.72693388 178.81762125
b2 6×5×2 -0.98495473 199.00509236 198.02013763
b3 6×5×2 -0.77515857 181.77428463 180.99912606
stress -0.4371 -0.2678 -0.0394 0.0463 0.1621 -1.4196
C1 -0.08050 -0.11852 0.19929
C2 -0.11485 0.11838 -0.07477
C3 0.19645 0.02743 -0.06636
C4 -0.00550 -0.02229 0.11474
C5 -0.29392 -0.23775 0.08044
C6 0.35134 0.33642 -0.11154
C7 0.02850 0.11942 -0.19618
C8 0.13288 0.05916 -0.13549
C9 0.00687 -0.03724 0.07065
C10 -0.01292 -0.00957 0.04795
N1 -0.67693 -0.16462 0.20588
N2 -0.06510 -0.06528 -0.11355
N3 0.44197 0.46067 -0.60925
N4 0.82291 -1.01794 -0.45680
N5 0.35690 0.06400 -0.22938
N6 -0.10470 0.00181 0.12508
N7 0.68052 0.17230 -0.21320
N8 0.10545 0.01029 -0.12050
N9 -0.00334 0.11668 -0.00581
N10 0.60052 1.03570 0.44989
N11 -0.34992 -0.05314 0.22665
N12 -0.59721 -1.04550 -0.44873
N13 -0.01225 -0.08331 0.01780
N14 -0.81458 1.00259 0.45665
N15 -0.01098 -0.12392 0.00711
N16 1.11729 0.97738 0.42713
N17 -0.44805 -0.44989 0.61385
N18 -1.11586 -0.97413 -0.42814
N19 0.00113 0.07985 -0.02405
N20 -0.10939 0.06041 -0.20248
F1 0.05025 0.06910 -0.02422
F2 -0.11510 0.10503 0.12732
F3 -0.22162 0.27180 -0.16601
F4 -0.30613 -0.35057 0.18598
F5 0.27146 -0.28303 0.10954
F6 0.14146 -0.24981 -0.06259
F7 0.07497 -0.08571 -0.10215
F8 0.19390 0.14912 0.15012
F9 -0.00922 0.00931 -0.03326
F10 0.23762 0.27668 -0.00105
F11 -0.24837 -0.19609 -0.15462
F12 -0.00505 0.00806 0.00631
F13 -0.35245 -0.24319 -0.17180
F14 -0.23415 0.24305 -0.04966
F15 0.40039 0.45694 -0.07409
F16 -0.26972 0.28157 -0.12491
F17 -0.08017 0.11487 -0.12226
F18 -0.29088 -0.33317 0.12023
F19 0.21768 -0.15861 -0.13725
F20 0.33042 -0.39244 0.11397
Si1 0.26097 0.30775 0.37658
Si2 -0.10343 0.48689 -0.57437
Si3 -0.34537 -0.48705 0.47307
S1 -0.11983 0.10833 0.16432
S2 0.29209 -0.00078 0.00825
Ge1 0.04398 -0.43926 0.08966
Ge2 0.24312 -0.15571 0.49932
Ge3 -0.15345 0.33737 -0.15044
Se1 0.13099 0.18117 -0.01423
Se2 -0.06104 -0.27105 -0.06861
```

A change of one cycle is a polarisation of one electron's charge times that vector over the volume. For the strain xx the phases change by 0.00909, 0.00348, 0.00134 over 2%. Multiplying by the unstrained vectors, dividing by 1020.26 Å³ and by the strain, and taking 1 e/Å² as 16.022 C/m² gives 0.041, 0.023, 0.019 C/m² along x, y and z. Here and below a 3×6 matrix has the polarisation along x, y and z as rows and the strains xx, yy, zz, yz, xz and xy as columns. With the atoms held, and averaged over the symmetry, the piezoelectric tensor e in C/m² is:

```
 0.041  -0.004  -0.038   0.019  -0.020   0.023
 0.023  -0.030   0.005  -0.022  -0.004   0.017
 0.019  -0.033  -0.006   0.015  -0.017   0.013
```

The modes at 7 cm⁻¹ (A), 13 cm⁻¹ (A) and 16 cm⁻¹ (A) can't be told from zero, as the noise in the force constants is worth up to 26 cm⁻¹ there.

The atoms' shifts under a strain go as the inverse of the force constants, so with such a mode they aren't defined, and the relaxed tensor isn't given.

## Polarisation

The point group 1 is polar. A polarisation has a meaning only against a non-polar reference, and the nearest centrosymmetric arrangement that was found in this cell needs an atom to move by 3.17 Å, so none is given.

## Second harmonics

The second-harmonic coefficients weren't calculated, since third-order perturbation theory wasn't run for this cell.

The error bars are numerical, and rounded up. They leave out the functional's own error, which is usually the larger, and all effects of temperature.

These are this log's own runs. The modes and the unstrained crystal's tensors are from those of the earlier logs, whose wall times name their builds.

```
Our DFT code, r²SCAN+rVV10, the stress and forces of a strained cell: 60 atoms (P1 at rest), 6×5×2 k-points, 500 eV, 43 s (median of 12 runs) on one NVIDIA H100 GPU
```

## Limits

All values are at 0 K, for a single domain.
